# The study of a defect for S1: Ba5Mg4Br18

Its self-consistent runs, the preliminary ones and those for corrections included. Energies and band edges depend on the cutoff and k-points, and different programs and functionals share no zero. A gap that is reported also takes in k-points off these meshes
| Program | Functional | Cutoff (eV) | Cell | Å³/atom | k-points | Energy (eV) | Band edges on its mesh (eV) | Pressure (GPa) | Largest force (eV/Å) |
| --- | --- | --- | --- | --- | --- | --- | --- | --- | --- |
| Our DFT code | r2scan+rvv10 | 500 | Ba5Mg4Br18 | 31.779 | 10 | −87819.69429 | 3.1291 7.9205 | 0.011 | 0.0300 |
| Our DFT code | r2scan+rvv10 | 500 | Ba5Mg4Br18 | 31.716 | 10 | −87819.69569 | 3.1560 7.9391 | 0.001 | 0.0049 |
| Our DFT code | r2scan+rvv10 | 500 | Ba5Mg4Br18 | 31.716 | 26 | −87819.69582 | 3.1560 7.9391 | 0.000 | 0.0049 |
| Our DFT code | r2scan (the frozen core as stored) | 500 | Ba5Mg4Br18 | 31.716 | 10 | −87857.26088 | 3.1639 8.0234 | 0.710 | 0.0259 |
| Our DFT code | r2scan (the frozen core as stored) | 500 | Ba5Mg4Br18 | 31.716 | 26 | −87857.26099 | 3.1638 8.0234 | 0.710 | 0.0258 |
| Our DFT code | r2scan (the frozen core as stored) | 500 | Ba5Mg4Br18 | 31.716 | 26 | −87857.26099 | 3.1638 8.0234 |  |  |
| Our DFT code | hse06 (the frozen core as stored) | 500 | Ba5Mg4Br18 | 31.716 | 3 | −87653.10524 | 2.6981 7.9893 |  |  |
| Our DFT code | r2scan (the frozen core as stored) | 500 | Ba5Mg4Br18 | 31.716 | 18 | −87857.26096 | 3.1639 8.0234 | 0.710 | 0.0258 |
| VASP | r2scan | 420 | Ba5Mg4Br18 | 31.716 | 18 | −444.92201 |  | 0.844 | 0.0875 |
| VASP | r2scan+rvv10 | 420 | Ba5Mg4Br18 | 31.716 | 18 | −439.66664 |  | 0.232 | 0.0849 |
| Our DFT code | r2scan | 500 | Ba5Mg4Br18 | 31.716 | 10 | −87857.25908 | 3.1686 8.0312 | 0.725 | 0.0233 |
| Our DFT code | r2scan | 500 | Ba5Mg4Br18 | 31.716 | 26 | −87857.25919 | 3.1686 8.0312 | 0.725 | 0.0232 |
| Our DFT code | r2scan | 500 | Ba5Mg4Br18 | 31.716 | 10 | −87857.25908 | 3.1686 8.0312 |  |  |
| VASP | r2scan+rvv10 | 420 | Ba1 | 65.100 | 47 | −26.19049 |  | −0.203 | 0.0000 |
| VASP | r2scan+rvv10 | 420 | Mg2 | 22.578 | 105 | −8.04282 |  | −0.419 | 0.0000 |
| VASP | r2scan+rvv10 (spin) | 420 | O2 | 764.940 | 1 | −11.34130 |  | −0.025 | 1.5171 |
| Our DFT code | r2scan+rvv10 (spin) | 500 | Ba4Br8 | 34.482 | 10 | −46211.50152 | 3.5976 8.3477 | −0.726 | 0.0301 |
| Our DFT code | r2scan+rvv10 | 500 | Ba4Br8 | 33.780 | 8 | −46211.52638 | 3.8239 8.5420 | −0.127 | 0.0270 |
| Our DFT code | r2scan+rvv10 | 500 | Ba4Br8 | 33.780 | 28 | −46211.52682 | 3.8239 8.5420 | −0.128 | 0.0270 |
| Our DFT code | r2scan+rvv10 (spin) | 500 | Mg1Br2 | 27.920 | 24 | −7514.06610 | 1.7305 6.9344 | −0.554 | 0.0257 |
| Our DFT code | r2scan+rvv10 | 500 | Mg1Br2 | 26.472 | 12 | −7514.07502 | 2.4335 7.5198 | 0.038 | 0.0245 |
| Our DFT code | r2scan+rvv10 | 500 | Mg1Br2 | 26.479 | 17 | −7514.07545 | 2.4092 7.5189 | −0.006 | 0.0036 |
| Our DFT code | r2scan+rvv10 | 500 | Mg1Br2 | 26.479 | 69 | −7514.07724 | 2.4084 7.5185 | −0.021 | 0.0026 |
| Our DFT code | r2scan+rvv10 (spin) | 500 | Ba4Mg2Br12 | 33.030 | 10 | −61239.50332 | 2.8642 8.0472 | −0.635 | 0.0250 |
| Our DFT code | r2scan+rvv10 | 500 | Ba4Mg2Br12 | 31.992 | 6 | −61239.54924 | 3.2630 8.4642 | −0.047 | 0.0259 |
| Our DFT code | r2scan+rvv10 | 500 | Ba4Mg2Br12 | 31.992 | 25 | −61239.54987 | 3.2629 8.4641 | −0.047 | 0.0257 |
| Our DFT code | r2scan+rvv10 (spin) | 500 | Mg1O1 | 9.263 | 29 | −2497.66758 | 7.8107 13.4799 | −0.560 | 0.0000 |
| Our DFT code | r2scan+rvv10 | 500 | Mg1O1 | 9.223 | 20 | −2497.66765 | 7.8645 13.5781 | 0.170 | 0.0000 |
| Our DFT code | r2scan+rvv10 | 500 | Mg1O1 | 9.223 | 73 | −2497.66769 | 7.8644 13.5781 | 0.172 | 0.0000 |

Its other runs
| Program | Run | Functional | Cutoff or basis | Atoms | k-mesh | Charge | Energy (eV) | Levels round the gap (eV) |
| --- | --- | --- | --- | --- | --- | --- | --- | --- |
| VASP | supercell | pbesol | 300 eV | 54 | one point |  | −202.98827 | 0.011 0.191 4.572 4.644 |
| VASP | supercell | pbesol | 300 eV | 54 | one point | -1 | −204.65854 | 0.325 0.495 4.479 4.507 |
| VASP | supercell | pbesol | 300 eV | 54 | one point | -1 | −204.58791 | 0.504 0.596 4.428 4.498 |
| VASP | supercell | pbesol | 300 eV | 54 | one point | -1 | −205.23439 | 0.028 0.218 4.428 4.482 |
| VASP | supercell | pbesol | 300 eV | 54 | one point | +1 | −205.21302 | −0.143 −0.126 −0.074 4.513 |
| VASP | supercell | pbesol | 300 eV | 54 | one point | +1 | −205.20114 | −0.134 −0.117 −0.065 4.517 |
| VASP | supercell | pbesol | 300 eV | 54 | one point | +1 | −206.41572 | 0.073 0.184 2.781 4.477 |
| VASP | supercell | pbesol | 300 eV | 54 | one point | -1 | −205.22758 | 0.021 0.197 4.446 4.488 |
| VASP | supercell | pbesol | 300 eV | 54 | one point |  | −205.31580 | −0.118 −0.081 4.464 4.526; −0.097 −0.076 0.009 4.467 |
| VASP | supercell | pbesol | 300 eV | 54 | one point |  | −205.28316 | −0.044 0.093 4.511 4.655; −0.048 0.097 0.664 4.518 |
| VASP | supercell | pbesol | 300 eV | 54 | one point |  | −205.31942 | −0.119 −0.083 4.461 4.523; −0.097 −0.082 0.012 4.464 |
| VASP | supercell | r2scan+rvv10 | 420 eV | 54 | one point |  | −879.34087 | −0.227 −0.029 4.965 5.141 |
| VASP | supercell | r2scan+rvv10 | 420 eV | 54 | one point | -1 | −870.89763 | −0.185 0.006 4.855 4.938 |
| VASP | supercell | r2scan+rvv10 | 420 eV | 54 | one point | +1 | −871.65131 | −0.220 −0.033 2.727 4.552 |
| VASP | supercell | r2scan+rvv10 | 420 eV | 54 | one point |  | −870.92391 | −0.273 −0.082 4.845 4.965; −0.275 −0.080 0.989 4.883 |
| VASP | supercell distorted for a carrier | pbesol | 300 eV | 54 | one point | -1 | −204.15035 | 1.532 1.954 4.508 4.717 |
| VASP | supercell distorted for a carrier | pbesol | 300 eV | 54 | one point | -1 | −204.11542 | 0.698 1.942 4.356 4.418 |
| VASP | supercell distorted for a carrier | pbesol | 300 eV | 54 | one point | -1 | −204.26681 | 0.577 1.671 4.423 4.502 |
| VASP | supercell distorted for a carrier | pbesol | 300 eV | 54 | one point | -1 | −204.14503 | 0.700 1.914 4.348 4.409 |
| VASP | supercell distorted for a carrier | pbesol | 300 eV | 54 | one point | -1 | −204.01859 | 0.268 1.349 4.463 4.643 |
| VASP | supercell distorted for a carrier | r2scan+rvv10 | 420 eV | 54 | one point | -1 | −869.73067 | 1.476 1.891 4.902 5.045 |
| VASP | supercell distorted for a carrier | r2scan+rvv10 | 420 eV | 54 | one point | -1 | −869.89189 | 0.454 1.542 4.768 4.850 |
| VASP | supercell | pbesol | 300 eV | 54 | one point | -1 | −205.22610 | 0.024 0.194 4.452 4.486 |
| VASP | supercell | pbesol | 300 eV | 54 | one point | -1 | −205.23455 | 0.028 0.251 4.433 4.484 |
| VASP | supercell | pbesol | 300 eV | 54 | one point |  | −202.98559 | 0.013 0.189 4.572 4.643 |
